# A search for the first reaction for S1: Ba5Mg4Br18

Its self-consistent runs, the preliminary ones and those for corrections included. Energies and band edges depend on the cutoff and k-points, and different programs and functionals share no zero
| Program | Functional | Cutoff (eV) | Cell | Å³/atom | k-points | Energy (eV) | Pressure (GPa) | Largest force (eV/Å) |
| --- | --- | --- | --- | --- | --- | --- | --- | --- |
| VASP | r2scan+rvv10 (spin) | 500 | Ba4Br8 | 34.482 | 6 | −244.60674 |  | 0.0300 |
| VASP | r2scan+rvv10 | 600 | Ba4Br8 | 33.643 | 6 | −244.63729 | 0.013 | 0.0059 |
| VASP | r2scan+rvv10 | 600 | Ba4Br8 | 33.643 | 16 | −244.64337 | 0.022 | 0.0074 |
| VASP | r2scan+rvv10 (spin) | 500 | Mg1Br2 | 27.920 | 12 | −35.28991 |  | 0.0003 |
| VASP | r2scan+rvv10 | 600 | Mg1Br2 | 26.528 | 9 | −35.29247 | −0.004 | 0.0008 |
| VASP | r2scan+rvv10 | 600 | Mg1Br2 | 26.528 | 38 | −35.30372 | −0.064 | 0.0058 |
| VASP | r2scan+rvv10 (spin) | 500 | Si12O26 | 24.976 | 4 | −353.94019 |  | 2.5350 |
| VASP | r2scan+rvv10 (spin) | 600 | Si12O26 | 21.078 | 4 | −354.52090 | −0.004 | 0.0147 |
| VASP | r2scan+rvv10 (spin) | 600 | Si12O26 | 21.027 | 4 | −354.51999 | 0.009 | 0.0123 |
| VASP | r2scan+rvv10 | 500 | Si12O26 | 21.027 | 4 | −350.93111 |  | 1.7666 |
| VASP | r2scan+rvv10 (spin) | 500 | Si12O26 | 21.027 | 4 | −354.54731 |  | 0.0135 |
| VASP | r2scan+rvv10 (spin) | 500 | Si12O26 | 21.027 | 4 | −354.54238 |  | 0.0281 |
| VASP | r2scan+rvv10 (spin) | 500 | Si12O26 | 21.027 | 4 | −354.54308 |  | 0.0198 |
| VASP | r2scan+rvv10 (spin) | 500 | Si12O26 | 21.027 | 4 | −354.54446 |  | 0.0199 |
| VASP | r2scan+rvv10 (spin) | 600 | Si12O26 | 21.027 | 13 | −354.52005 | −0.001 | 0.0120 |
| VASP | r2scan+rvv10 (spin) | 500 | Si12O26 | 24.976 | 7 | −353.94163 |  | 2.5229 |
| VASP | r2scan+rvv10 (spin) | 500 | Si12O26 | 24.976 | 7 | −353.94149 |  | 2.5224 |
| VASP | r2scan+rvv10 (spin) | 500 | Si12O26 | 24.976 | 7 | −353.94225 |  | 2.5099 |
| VASP | r2scan+rvv10 (spin) | 500 | Si12O26 | 24.976 | 7 | −353.94170 |  | 2.5090 |
| VASP | r2scan+rvv10 (spin) | 600 | Si12O26 | 21.156 | 4 | −354.51590 | −0.032 | 0.0355 |
| VASP | r2scan+rvv10 (spin) | 600 | Si12O26 | 21.052 | 4 | −354.51532 | 0.031 | 0.0133 |
| VASP | r2scan+rvv10 (spin) | 500 | Si10O16 | 19.037 | 7 | −242.55733 |  | 0.3786 |
| VASP | r2scan+rvv10 | 600 | Si10O16 | 17.507 | 6 | −242.94727 | 0.011 | 0.3335 |
| VASP | r2scan+rvv10 | 600 | Si10O16 | 17.200 | 7 | −242.96525 | −0.023 | 0.0197 |
| VASP | r2scan+rvv10 | 600 | Si10O16 | 17.200 | 26 | −242.96278 | −0.027 | 0.0200 |
| VASP | r2scan+rvv10 (spin) | 500 | Si3O6 | 12.652 | 13 | −88.07432 |  | 0.0494 |
| VASP | r2scan+rvv10 | 600 | Si3O6 | 12.206 | 7 | −88.09408 | −0.076 | 0.0245 |
| VASP | r2scan+rvv10 | 600 | Si3O6 | 12.206 | 27 | −88.09413 | −0.072 | 0.0242 |
| VASP | r2scan+rvv10 (spin) | 500 | Si3O6 | 12.651 | 13 | −88.07486 |  | 0.0478 |
| VASP | r2scan+rvv10 | 600 | Si3O6 | 12.202 | 7 | −88.09402 | −0.085 | 0.0251 |
| VASP | r2scan+rvv10 | 600 | Si3O6 | 12.202 | 27 | −88.09407 | −0.088 | 0.0248 |
| VASP | r2scan+rvv10 (spin) | 500 | Si6O12 | 12.727 | 9 | −176.09849 |  | 0.1143 |
| VASP | r2scan+rvv10 | 600 | Si6O12 | 12.111 | 9 | −176.16789 | 0.106 | 0.0066 |
| VASP | r2scan+rvv10 | 600 | Si6O12 | 12.111 | 35 | −176.16784 | 0.053 | 0.0078 |
| VASP | r2scan+rvv10 (spin) | 500 | Mg1Si16O32 | 16.855 | 5 | −470.20227 |  | 0.4903 |
| VASP | r2scan+rvv10 | 600 | Mg1Si16O32 | 16.264 | 4 | −470.43615 | −0.008 | 0.0243 |
| VASP | r2scan+rvv10 | 600 | Mg1Si16O32 | 16.264 | 14 | −470.43565 | −0.000 | 0.0250 |
